# A comparison of methods: Ba12Mg7Be2As6Cl24

The nominal charges in Ba12Mg7Be2As6Cl24 are Ba +2, Mg +2, Be +2, As -3 and Cl -1.

VASP's OUTCAR for polymorph F1, relaxed in r2SCAN+D3(BJ)
  FREE ENERGIE OF THE ION-ELECTRON SYSTEM (eV)
  ---------------------------------------------------
  free  energy   TOTEN  =      -722.52253483 eV
  energy  without entropy=     -722.52253483  energy(sigma->0) =     -722.52253483
 Edisp (eV)   -5.89786
  in kB       0.13565     0.12705     0.08736    -0.01528    -0.00739     0.01769
  external pressure =        0.12 kB  Pullay stress =        0.00 kB
 VOLUME and BASIS-vectors are now :
 -----------------------------------------------------------------------------
  energy-cutoff  :      600.00
  volume of cell :     1451.24
      direct lattice vectors                 reciprocal lattice vectors
     7.143508213 -0.015637353  0.003087776     0.139987554 -0.001414680 -0.007890466
     0.117263784 11.739522735 -0.024358752     0.000186845  0.085178616 -0.000894724
     0.977216292  0.179628967 17.304935413    -0.000024715  0.000120151  0.057787131
  length of vectors
     7.143525995 11.740133653 17.333436125     0.140216889  0.085183520  0.057787261

VASP's OUTCAR for polymorph F1, relaxed in r2SCAN+D4
  FREE ENERGIE OF THE ION-ELECTRON SYSTEM (eV)
  ---------------------------------------------------
  free  energy   TOTEN  =      -720.52463728 eV
  energy  without entropy=     -720.52463728  energy(sigma->0) =     -720.52463728
  Edisp (eV):   -3.86311
  in kB      -1.80214    -1.58354    -1.39457     0.02948    -0.17155    -0.15845
  external pressure =       -1.59 kB  Pullay stress =        0.00 kB
 VOLUME and BASIS-vectors are now :
 -----------------------------------------------------------------------------
  energy-cutoff  :      600.00
  volume of cell :     1478.70
      direct lattice vectors                 reciprocal lattice vectors
     7.189557208 -0.006508652 -0.002206271     0.139086282 -0.002127727 -0.007872510
     0.180150564 11.768486734  0.002076808     0.000076639  0.084971683 -0.000928373
     0.992084104  0.190043698 17.476120973     0.000017550 -0.000010366  0.057220052
  length of vectors
     7.189560492 11.769865697 17.505289250     0.139325150  0.084976789  0.057220056

VASP's OUTCAR for polymorph F1, relaxed in r2SCAN+rVV10
  FREE ENERGIE OF THE ION-ELECTRON SYSTEM (eV)
  ---------------------------------------------------
  free  energy   TOTEN  =      -703.05348678 eV
  energy  without entropy=     -703.05348678  energy(sigma->0) =     -703.05348678
  in kB       0.14058     0.12786     0.09155    -0.01969    -0.00932     0.01448
  external pressure =        0.12 kB  Pullay stress =        0.00 kB
 VOLUME and BASIS-vectors are now :
 -----------------------------------------------------------------------------
  energy-cutoff  :      600.00
  volume of cell :     1448.69
      direct lattice vectors                 reciprocal lattice vectors
     7.139792113 -0.015405653  0.002088570     0.140059459 -0.001369942 -0.007912705
     0.113410318 11.743845329 -0.025806594     0.000184004  0.085147099 -0.000959865
     0.977951106  0.192649943 17.276945913    -0.000016657  0.000127350  0.057880123
  length of vectors
     7.139809039 11.744421271 17.305674285     0.140289485  0.085152708  0.057880266

VASP's OUTCAR for polymorph F2, relaxed in r2SCAN+D3(BJ)
  FREE ENERGIE OF THE ION-ELECTRON SYSTEM (eV)
  ---------------------------------------------------
  free  energy   TOTEN  =      -722.15018189 eV
  energy  without entropy=     -722.15018189  energy(sigma->0) =     -722.15018189
 Edisp (eV)   -5.86778
  in kB       0.04338     0.21735     0.09370    -0.00779    -0.00118     0.04154
  external pressure =        0.12 kB  Pullay stress =        0.00 kB
 VOLUME and BASIS-vectors are now :
 -----------------------------------------------------------------------------
  energy-cutoff  :      600.00
  volume of cell :     1461.07
      direct lattice vectors                 reciprocal lattice vectors
     7.201308260 -0.001032818 -0.003362369     0.138857415 -0.002244923 -0.012678460
     0.189983925 11.774649263 -0.004141646     0.000007044  0.084924237 -0.010999985
     1.609224842  2.231548915 17.229470459     0.000027100  0.000019976  0.058034971
  length of vectors
     7.201309119 11.776182587 17.447752505     0.139453092  0.085633672  0.058034980

VASP's OUTCAR for polymorph F2, relaxed in r2SCAN+D4
  FREE ENERGIE OF THE ION-ELECTRON SYSTEM (eV)
  ---------------------------------------------------
  free  energy   TOTEN  =      -720.18482325 eV
  energy  without entropy=     -720.18482325  energy(sigma->0) =     -720.18482325
  Edisp (eV):   -3.84334
  in kB      -1.28315    -1.13379    -1.19483     0.00529    -0.05957    -0.00635
  external pressure =       -1.20 kB  Pullay stress =        0.00 kB
 VOLUME and BASIS-vectors are now :
 -----------------------------------------------------------------------------
  energy-cutoff  :      600.00
  volume of cell :     1480.49
      direct lattice vectors                 reciprocal lattice vectors
     7.232296263 -0.003886905 -0.007153652     0.138255010 -0.002227722 -0.012602055
     0.188175603 11.813762868 -0.023929178     0.000034681  0.084624367 -0.010918434
     1.614865171  2.234193957 17.321463481     0.000057146  0.000115986  0.057711554
  length of vectors
     7.232300845 11.815285683 17.539455786     0.138846038  0.085325828  0.057711699

VASP's OUTCAR for polymorph F2, relaxed in r2SCAN+rVV10
  FREE ENERGIE OF THE ION-ELECTRON SYSTEM (eV)
  ---------------------------------------------------
  free  energy   TOTEN  =      -702.65839900 eV
  energy  without entropy=     -702.65839900  energy(sigma->0) =     -702.65839900
  in kB       0.10491     0.24165     0.15391     0.00119     0.00889     0.02710
  external pressure =        0.17 kB  Pullay stress =        0.00 kB
 VOLUME and BASIS-vectors are now :
 -----------------------------------------------------------------------------
  energy-cutoff  :      600.00
  volume of cell :     1457.79
      direct lattice vectors                 reciprocal lattice vectors
     7.197809402 -0.002261455  0.000600863     0.138931509 -0.002244017 -0.012639899
     0.189982255 11.779034233 -0.002993172     0.000027598  0.084893340 -0.011091190
     1.600552911  2.245821107 17.193774705    -0.000004850  0.000014857  0.058159096
  length of vectors
     7.197809783 11.780566611 17.413539866     0.139523356  0.085614803  0.058159098

VASP's OUTCAR for polymorph F3, relaxed in r2SCAN+D3(BJ)
  FREE ENERGIE OF THE ION-ELECTRON SYSTEM (eV)
  ---------------------------------------------------
  free  energy   TOTEN  =      -722.06632845 eV
  energy  without entropy=     -722.06632845  energy(sigma->0) =     -722.06632845
 Edisp (eV)   -5.90179
  in kB       0.13187     0.13931     0.16193    -0.05622    -0.05986     0.03217
  external pressure =        0.14 kB  Pullay stress =        0.00 kB
 VOLUME and BASIS-vectors are now :
 -----------------------------------------------------------------------------
  energy-cutoff  :      600.00
  volume of cell :     1452.13
      direct lattice vectors                 reciprocal lattice vectors
     7.122366313 -0.010674161 -0.002498453     0.140393661 -0.002794054 -0.014045731
     0.233145649 11.755679000 -0.008104478     0.000123483  0.085054985 -0.011365524
     1.780918164  2.314573756 17.340683654     0.000020286  0.000039349  0.057660518
  length of vectors
     7.122374750 11.757993508 17.584886431     0.141122179  0.085811076  0.057660535

VASP's OUTCAR for polymorph F3, relaxed in r2SCAN+D4
  FREE ENERGIE OF THE ION-ELECTRON SYSTEM (eV)
  ---------------------------------------------------
  free  energy   TOTEN  =      -720.08597725 eV
  energy  without entropy=     -720.08597725  energy(sigma->0) =     -720.08597725
  Edisp (eV):   -3.86631
  in kB      -1.34006    -1.27200    -1.31386    -0.04917     0.01336    -0.00115
  external pressure =       -1.31 kB  Pullay stress =        0.00 kB
 VOLUME and BASIS-vectors are now :
 -----------------------------------------------------------------------------
  energy-cutoff  :      600.00
  volume of cell :     1470.92
      direct lattice vectors                 reciprocal lattice vectors
     7.156266126 -0.013799307  0.000672765     0.139733915 -0.002629520 -0.013930197
     0.220963078 11.802511309 -0.011406720     0.000164394  0.084713948 -0.011076713
     1.778652459  2.273315078 17.412556933    -0.000005291  0.000055597  0.057423101
  length of vectors
     7.156279463 11.804585041 17.650175777     0.140451173  0.085435201  0.057423129

VASP's OUTCAR for polymorph F3, relaxed in r2SCAN+rVV10
  FREE ENERGIE OF THE ION-ELECTRON SYSTEM (eV)
  ---------------------------------------------------
  free  energy   TOTEN  =      -702.59826057 eV
  energy  without entropy=     -702.59826057  energy(sigma->0) =     -702.59826057
  in kB       0.07002     0.11354     0.12089    -0.03284    -0.05072     0.01574
  external pressure =        0.10 kB  Pullay stress =        0.00 kB
 VOLUME and BASIS-vectors are now :
 -----------------------------------------------------------------------------
  energy-cutoff  :      600.00
  volume of cell :     1450.25
      direct lattice vectors                 reciprocal lattice vectors
     7.122310973 -0.010408544 -0.000885983     0.140398016 -0.002807052 -0.014054271
     0.234317216 11.758914023 -0.007841613     0.000122840  0.085031777 -0.011459275
     1.779790410  2.330751629 17.314061055     0.000007240  0.000038368  0.057750616
  length of vectors
     7.122318633 11.761250999 17.560659648     0.141127620  0.085800543  0.057750629

VASP's OUTCAR for polymorph S6, relaxed in r2SCAN+D3(BJ)
  FREE ENERGIE OF THE ION-ELECTRON SYSTEM (eV)
  ---------------------------------------------------
  free  energy   TOTEN  =      -721.97418942 eV
  energy  without entropy=     -721.97418942  energy(sigma->0) =     -721.97418942
 Edisp (eV)   -5.84650
  in kB       0.09868     0.23197     0.06923    -0.00990     0.01455     0.07258
  external pressure =        0.13 kB  Pullay stress =        0.00 kB
 VOLUME and BASIS-vectors are now :
 -----------------------------------------------------------------------------
  energy-cutoff  :      600.00
  volume of cell :     1463.19
      direct lattice vectors                 reciprocal lattice vectors
     7.094508523 -0.000533085  0.005407108     0.140961712 -0.001919770 -0.010188620
     0.157414285 11.600289930 -0.007900888     0.000015791  0.086196204 -0.012220696
     1.319331007  2.520328990 17.778334944    -0.000042865  0.000038890  0.056245905
  length of vectors
     7.094510603 11.601360616 18.004496270     0.141342484  0.087058206  0.056245935

VASP's OUTCAR for polymorph S6, relaxed in r2SCAN+D4
  FREE ENERGIE OF THE ION-ELECTRON SYSTEM (eV)
  ---------------------------------------------------
  free  energy   TOTEN  =      -720.03810910 eV
  energy  without entropy=     -720.03810910  energy(sigma->0) =     -720.03810910
  Edisp (eV):   -3.87617
  in kB       0.19084     0.22463     0.14809    -0.00144     0.01664     0.07403
  external pressure =        0.19 kB  Pullay stress =        0.00 kB
 VOLUME and BASIS-vectors are now :
 -----------------------------------------------------------------------------
  energy-cutoff  :      600.00
  volume of cell :     1473.75
      direct lattice vectors                 reciprocal lattice vectors
     7.113219644 -0.002196306  0.003195453     0.140587248 -0.001853682 -0.010028710
     0.152771448 11.627385781 -0.007554431     0.000032060  0.085995468 -0.012260850
     1.304494728  2.539862915 17.817567501    -0.000025200  0.000036793  0.056120984
  length of vectors
     7.113220701 11.628391818 18.044897389     0.140956680  0.086865125  0.056121002

VASP's OUTCAR for polymorph S6, relaxed in r2SCAN+rVV10
  FREE ENERGIE OF THE ION-ELECTRON SYSTEM (eV)
  ---------------------------------------------------
  free  energy   TOTEN  =      -702.49092549 eV
  energy  without entropy=     -702.49092549  energy(sigma->0) =     -702.49092549
  in kB       0.21263     0.28723     0.19206    -0.00194     0.00122     0.06806
  external pressure =        0.23 kB  Pullay stress =        0.00 kB
 VOLUME and BASIS-vectors are now :
 -----------------------------------------------------------------------------
  energy-cutoff  :      600.00
  volume of cell :     1461.54
      direct lattice vectors                 reciprocal lattice vectors
     7.095151265 -0.001226759  0.003292850     0.140945571 -0.001884401 -0.009857618
     0.154510980 11.593792260 -0.007071953     0.000020607  0.086245295 -0.012271112
     1.276360775  2.527527316 17.766413507    -0.000026115  0.000034679  0.056282923
  length of vectors
     7.095152135 11.594823958 17.990634788     0.141302433  0.087113900  0.056282939

VASP's OUTCAR for polymorph S7, relaxed in r2SCAN+D3(BJ)
  FREE ENERGIE OF THE ION-ELECTRON SYSTEM (eV)
  ---------------------------------------------------
  free  energy   TOTEN  =      -721.96412051 eV
  energy  without entropy=     -721.96412051  energy(sigma->0) =     -721.96412051
 Edisp (eV)   -5.84210
  in kB       0.09675     0.16455     0.08913    -0.00204     0.03514     0.09637
  external pressure =        0.12 kB  Pullay stress =        0.00 kB
 VOLUME and BASIS-vectors are now :
 -----------------------------------------------------------------------------
  energy-cutoff  :      600.00
  volume of cell :     1464.59
      direct lattice vectors                 reciprocal lattice vectors
     7.117595190 -0.000631425  0.008702272     0.140506182 -0.002549317 -0.007783650
     0.210243640 11.593862885 -0.002042402     0.000022334  0.086250009 -0.012009160
     1.028076333  2.471037854 17.748950921    -0.000068887  0.000011175  0.056343793
  length of vectors
     7.117600537 11.595769192 17.949602442     0.140744703  0.087082056  0.056343836

VASP's OUTCAR for polymorph S7, relaxed in r2SCAN+D4
  FREE ENERGIE OF THE ION-ELECTRON SYSTEM (eV)
  ---------------------------------------------------
  free  energy   TOTEN  =      -720.03136750 eV
  energy  without entropy=     -720.03136750  energy(sigma->0) =     -720.03136750
  Edisp (eV):   -3.87399
  in kB       0.16913     0.16462     0.18397     0.00201     0.01830     0.06946
  external pressure =        0.17 kB  Pullay stress =        0.00 kB
 VOLUME and BASIS-vectors are now :
 -----------------------------------------------------------------------------
  energy-cutoff  :      600.00
  volume of cell :     1474.95
      direct lattice vectors                 reciprocal lattice vectors
     7.134910375 -0.001333569  0.009087164     0.140165295 -0.002548267 -0.007726959
     0.211315378 11.625917969 -0.000887354     0.000031381  0.086013226 -0.012016564
     1.025448322  2.483910722 17.782234253    -0.000071626  0.000005594  0.056239252
  length of vectors
     7.134916287 11.627838303 17.984137783     0.140401245  0.086848568  0.056239298

VASP's OUTCAR for polymorph S7, relaxed in r2SCAN+rVV10
  FREE ENERGIE OF THE ION-ELECTRON SYSTEM (eV)
  ---------------------------------------------------
  free  energy   TOTEN  =      -702.48054967 eV
  energy  without entropy=     -702.48054967  energy(sigma->0) =     -702.48054967
  in kB       0.11313     0.11381     0.10739     0.03128     0.05794     0.09521
  external pressure =        0.11 kB  Pullay stress =        0.00 kB
 VOLUME and BASIS-vectors are now :
 -----------------------------------------------------------------------------
  energy-cutoff  :      600.00
  volume of cell :     1463.26
      direct lattice vectors                 reciprocal lattice vectors
     7.116210269 -0.001643486  0.009725301     0.140534583 -0.002491919 -0.007993162
     0.205445877 11.596760992 -0.003245043     0.000036267  0.086226984 -0.011965701
     1.052149834  2.460190483 17.731762256    -0.000077072  0.000017147  0.056398168
  length of vectors
     7.116217104 11.598581122 17.932510956     0.140783768  0.087053271  0.056398223

VASP's OUTCAR for polymorph S11, relaxed in r2SCAN+D3(BJ)
  FREE ENERGIE OF THE ION-ELECTRON SYSTEM (eV)
  ---------------------------------------------------
  free  energy   TOTEN  =      -721.96034075 eV
  energy  without entropy=     -721.96034075  energy(sigma->0) =     -721.96034075
 Edisp (eV)   -5.85485
  in kB       0.17627     0.19286     0.16769    -0.01040    -0.00126    -0.00694
  external pressure =        0.18 kB  Pullay stress =        0.00 kB
 VOLUME and BASIS-vectors are now :
 -----------------------------------------------------------------------------
  energy-cutoff  :      600.00
  volume of cell :     1461.76
      direct lattice vectors                 reciprocal lattice vectors
     7.135710790 -0.000640611 -0.009973083     0.140118503 -0.000325705 -0.015509732
     0.027450507 11.724621998  0.001776821    -0.000006083  0.085292100 -0.009830737
     1.938385816  2.013671124 17.469538722     0.000079992 -0.000008861  0.057234642
  length of vectors
     7.135717788 11.724654267 17.691721062     0.140974653  0.085856775  0.057234698

VASP's OUTCAR for polymorph S11, relaxed in r2SCAN+D4
  FREE ENERGIE OF THE ION-ELECTRON SYSTEM (eV)
  ---------------------------------------------------
  free  energy   TOTEN  =      -719.99687644 eV
  energy  without entropy=     -719.99687644  energy(sigma->0) =     -719.99687644
  Edisp (eV):   -3.84417
  in kB      -1.21780    -1.02027    -1.21241     0.02931    -0.03716    -0.05289
  external pressure =       -1.15 kB  Pullay stress =        0.00 kB
 VOLUME and BASIS-vectors are now :
 -----------------------------------------------------------------------------
  energy-cutoff  :      600.00
  volume of cell :     1478.16
      direct lattice vectors                 reciprocal lattice vectors
     7.162398354 -0.004937588 -0.011717533     0.139592464 -0.000280044 -0.015513472
     0.024555972 11.765165121  0.008577195     0.000042914  0.085003582 -0.009587711
     1.953220626  1.977345424 17.539667394     0.000093235 -0.000041755  0.057007949
  length of vectors
     7.162409641 11.765193874 17.758516211     0.140452136  0.085542592  0.057008040

VASP's OUTCAR for polymorph S11, relaxed in r2SCAN+rVV10
  FREE ENERGIE OF THE ION-ELECTRON SYSTEM (eV)
  ---------------------------------------------------
  free  energy   TOTEN  =      -702.49210422 eV
  energy  without entropy=     -702.49210422  energy(sigma->0) =     -702.49210422
  in kB       0.06667     0.17702     0.22627    -0.00495     0.02260    -0.02269
  external pressure =        0.16 kB  Pullay stress =        0.00 kB
 VOLUME and BASIS-vectors are now :
 -----------------------------------------------------------------------------
  energy-cutoff  :      600.00
  volume of cell :     1459.60
      direct lattice vectors                 reciprocal lattice vectors
     7.134554922 -0.001672811 -0.009080434     0.140143017 -0.000317289 -0.015574033
     0.026769050 11.728694744  0.001933548     0.000007314  0.085262605 -0.009960620
     1.942794600  2.037310374 17.440740756     0.000072964 -0.000009618  0.057330010
  length of vectors
     7.134560896 11.728725451 17.666480197     0.141006086  0.085842447  0.057330057

VASP's OUTCAR for polymorph S10, relaxed in r2SCAN+D3(BJ)
  FREE ENERGIE OF THE ION-ELECTRON SYSTEM (eV)
  ---------------------------------------------------
  free  energy   TOTEN  =      -721.93125276 eV
  energy  without entropy=     -721.93125276  energy(sigma->0) =     -721.93125276
 Edisp (eV)   -5.91331
  in kB       0.41690    -0.41910    -0.21141     0.09180    -0.17283    -0.05372
  external pressure =       -0.07 kB  Pullay stress =        0.00 kB
 VOLUME and BASIS-vectors are now :
 -----------------------------------------------------------------------------
  energy-cutoff  :      600.00
  volume of cell :     1447.36
      direct lattice vectors                 reciprocal lattice vectors
     7.135116949  0.000546839  0.003520073     0.140156872 -0.000104398 -0.010118503
     0.009482891 11.658877920  0.011061725    -0.000004084  0.085776339 -0.005046475
     1.256971086  1.023778154 17.400424868    -0.000028351 -0.000054508  0.057475116
  length of vectors
     7.135117839 11.658887024 17.475779914     0.140521685  0.085924660  0.057475149

VASP's OUTCAR for polymorph S10, relaxed in r2SCAN+D4
  FREE ENERGIE OF THE ION-ELECTRON SYSTEM (eV)
  ---------------------------------------------------
  free  energy   TOTEN  =      -719.97535835 eV
  energy  without entropy=     -719.97535835  energy(sigma->0) =     -719.97535835
  Edisp (eV):   -3.90261
  in kB       0.98985     0.99271     1.01885    -0.00740     0.03731    -0.00983
  external pressure =        1.00 kB  Pullay stress =        0.00 kB
 VOLUME and BASIS-vectors are now :
 -----------------------------------------------------------------------------
  energy-cutoff  :      600.00
  volume of cell :     1455.76
      direct lattice vectors                 reciprocal lattice vectors
     7.146694907 -0.011493437 -0.014875749     0.139903332 -0.000306375 -0.010086837
     0.024685000 11.688507507 -0.012645690     0.000127374  0.085548548 -0.004903355
     1.258381316  0.996773332 17.423336549     0.000119540  0.000061829  0.057382117
  length of vectors
     7.146719630 11.688540414 17.497135111     0.140266819  0.085689050  0.057382275

VASP's OUTCAR for polymorph S10, relaxed in r2SCAN+rVV10
  FREE ENERGIE OF THE ION-ELECTRON SYSTEM (eV)
  ---------------------------------------------------
  free  energy   TOTEN  =      -702.49866008 eV
  energy  without entropy=     -702.49866008  energy(sigma->0) =     -702.49866008
  in kB       0.22016     0.27619     0.28370    -0.02614     0.02685     0.04291
  external pressure =        0.26 kB  Pullay stress =        0.00 kB
 VOLUME and BASIS-vectors are now :
 -----------------------------------------------------------------------------
  energy-cutoff  :      600.00
  volume of cell :     1446.21
      direct lattice vectors                 reciprocal lattice vectors
     7.136499128 -0.000900682 -0.006820517     0.140114959 -0.000138624 -0.010203036
     0.010044323 11.670095449 -0.020621405     0.000005914  0.085680038 -0.005126437
     1.265296866  1.038709590 17.361796144     0.000055051  0.000101712  0.057587630
  length of vectors
     7.136502444 11.670117990 17.438803260     0.140486024  0.085833265  0.057587746

VASP's OUTCAR for polymorph S12, relaxed in r2SCAN+D3(BJ)
  FREE ENERGIE OF THE ION-ELECTRON SYSTEM (eV)
  ---------------------------------------------------
  free  energy   TOTEN  =      -721.83464393 eV
  energy  without entropy=     -721.83464393  energy(sigma->0) =     -721.83464393
 Edisp (eV)   -5.81308
  in kB       0.03625     0.16281    -0.00812    -0.06429     0.03975     0.03866
  external pressure =        0.06 kB  Pullay stress =        0.00 kB
 VOLUME and BASIS-vectors are now :
 -----------------------------------------------------------------------------
  energy-cutoff  :      600.00
  volume of cell :     1470.99
      direct lattice vectors                 reciprocal lattice vectors
     7.106153530 -0.000538531 -0.000614993     0.140721670 -0.003150018 -0.013835835
     0.259176991 11.576830020  0.000332360     0.000005226  0.086379753 -0.015254242
     1.828711322  3.157516453 17.880603352     0.000004840 -0.000001714  0.055926332
  length of vectors
     7.106153577 11.579730831 18.249111526     0.141435291  0.087716325  0.055926332

VASP's OUTCAR for polymorph S12, relaxed in r2SCAN+D4
  FREE ENERGIE OF THE ION-ELECTRON SYSTEM (eV)
  ---------------------------------------------------
  free  energy   TOTEN  =      -719.93680020 eV
  energy  without entropy=     -719.93680020  energy(sigma->0) =     -719.93680020
  Edisp (eV):   -3.87883
  in kB       0.00837     0.11421    -0.04257    -0.06718     0.03790     0.04277
  external pressure =        0.03 kB  Pullay stress =        0.00 kB
 VOLUME and BASIS-vectors are now :
 -----------------------------------------------------------------------------
  energy-cutoff  :      600.00
  volume of cell :     1481.92
      direct lattice vectors                 reciprocal lattice vectors
     7.124316683 -0.000664924 -0.001641398     0.140360897 -0.003017970 -0.013715031
     0.249477767 11.603414971 -0.000134176     0.000004539  0.086181252 -0.015211590
     1.819624332  3.163964128 17.925979251     0.000012852  0.000000369  0.055783588
  length of vectors
     7.124316903 11.606096594 18.293781289     0.141061659  0.087513431  0.055783590

VASP's OUTCAR for polymorph S12, relaxed in r2SCAN+rVV10
  FREE ENERGIE OF THE ION-ELECTRON SYSTEM (eV)
  ---------------------------------------------------
  free  energy   TOTEN  =      -702.35908243 eV
  energy  without entropy=     -702.35908243  energy(sigma->0) =     -702.35908243
  in kB       0.08538     0.24533     0.05371    -0.05291     0.03304     0.03449
  external pressure =        0.13 kB  Pullay stress =        0.00 kB
 VOLUME and BASIS-vectors are now :
 -----------------------------------------------------------------------------
  energy-cutoff  :      600.00
  volume of cell :     1469.49
      direct lattice vectors                 reciprocal lattice vectors
     7.106402063 -0.001043904 -0.002549966     0.140712742 -0.003211041 -0.013855196
     0.264194288 11.574470358  0.000678900     0.000007206  0.086397774 -0.015287256
     1.831202916  3.160896909 17.865053650     0.000020084 -0.000003742  0.055973806
  length of vectors
     7.106402597 11.577485183 18.234711824     0.141429675  0.087739818  0.055973810

VASP's OUTCAR for polymorph S34, relaxed in r2SCAN+D3(BJ)
  FREE ENERGIE OF THE ION-ELECTRON SYSTEM (eV)
  ---------------------------------------------------
  free  energy   TOTEN  =      -721.88284032 eV
  energy  without entropy=     -721.88284032  energy(sigma->0) =     -721.88284032
 Edisp (eV)   -6.26165
  in kB      -0.06814     0.02579     0.28984     0.03531    -0.00976    -0.02650
  external pressure =        0.08 kB  Pullay stress =        0.00 kB
 VOLUME and BASIS-vectors are now :
 -----------------------------------------------------------------------------
  energy-cutoff  :      600.00
  volume of cell :     1361.31
      direct lattice vectors                 reciprocal lattice vectors
     9.001183593  0.003657093  0.001092321     0.111121682 -0.060867210 -0.003722556
     4.399545747  8.032002481 -0.000175857    -0.000050048  0.124529269 -0.004507024
     1.004504972  0.682034670 18.833493135    -0.000006445  0.000004693  0.053097068
  length of vectors
     9.001184402  9.158005605 18.872590315     0.126754499  0.124610812  0.053097069

VASP's OUTCAR for polymorph S34, relaxed in r2SCAN+D4
  FREE ENERGIE OF THE ION-ELECTRON SYSTEM (eV)
  ---------------------------------------------------
  free  energy   TOTEN  =      -719.60122576 eV
  energy  without entropy=     -719.60122576  energy(sigma->0) =     -719.60122576
  Edisp (eV):   -3.96310
  in kB       2.10611     2.12874     2.38218     0.02652    -0.00321     0.00665
  external pressure =        2.21 kB  Pullay stress =        0.00 kB
 VOLUME and BASIS-vectors are now :
 -----------------------------------------------------------------------------
  energy-cutoff  :      600.00
  volume of cell :     1365.26
      direct lattice vectors                 reciprocal lattice vectors
     9.010274627  0.002921781  0.000569222     0.111004354 -0.060785122 -0.003718376
     4.403329783  8.041322477 -0.001071946    -0.000040049  0.124378985 -0.004494039
     1.004367539  0.681275614 18.846329737    -0.000003355  0.000008910  0.053060586
  length of vectors
     9.010275118  9.167997682 18.885365635     0.126612101  0.124460154  0.053060587

VASP's OUTCAR for polymorph S34, relaxed in r2SCAN+rVV10
  FREE ENERGIE OF THE ION-ELECTRON SYSTEM (eV)
  ---------------------------------------------------
  free  energy   TOTEN  =      -702.60581994 eV
  energy  without entropy=     -702.60581994  energy(sigma->0) =     -702.60581994
  in kB      -0.09761    -0.10358     0.17173     0.00263     0.01637     0.00325
  external pressure =       -0.01 kB  Pullay stress =        0.00 kB
 VOLUME and BASIS-vectors are now :
 -----------------------------------------------------------------------------
  energy-cutoff  :      600.00
  volume of cell :     1359.96
      direct lattice vectors                 reciprocal lattice vectors
     9.000173353 -0.015007115 -0.001432204     0.111006663 -0.061000512 -0.003731512
     4.409180255  8.023666974  0.000159761     0.000206906  0.124517685 -0.004509108
     1.005960867  0.679667398 18.814972281     0.000008448 -0.000005701  0.053148916
  length of vectors
     9.000185979  9.155331903 18.854100005     0.126718057  0.124599473  0.053148917

VASP's OUTCAR for Mg3As2, relaxed in r2SCAN+D3(BJ)
  FREE ENERGIE OF THE ION-ELECTRON SYSTEM (eV)
  ---------------------------------------------------
  free  energy   TOTEN  =      -373.28907232 eV
  energy  without entropy=     -373.28907232  energy(sigma->0) =     -373.28907232
 Edisp (eV)   -6.05957
  in kB       0.26133     0.26133     0.26133     0.00000    -0.00000     0.00000
  external pressure =        0.26 kB  Pullay stress =        0.00 kB
 VOLUME and BASIS-vectors are now :
 -----------------------------------------------------------------------------
  energy-cutoff  :      600.00
  volume of cell :      922.66
      direct lattice vectors                 reciprocal lattice vectors
    -6.132829256  6.132829256  6.132829256    -0.000000000  0.081528440  0.081528440
     6.132829256 -6.132829256  6.132829256     0.081528440  0.000000000  0.081528440
     6.132829256  6.132829256 -6.132829256     0.081528440  0.081528440  0.000000000
  length of vectors
    10.622371866 10.622371866 10.622371866     0.115298625  0.115298625  0.115298625

VASP's OUTCAR for Mg3As2, relaxed in r2SCAN+D4
  FREE ENERGIE OF THE ION-ELECTRON SYSTEM (eV)
  ---------------------------------------------------
  free  energy   TOTEN  =      -370.72422993 eV
  energy  without entropy=     -370.72422993  energy(sigma->0) =     -370.72422993
  Edisp (eV):   -3.45149
  in kB      -0.00031    -0.00031    -0.00031     0.00000     0.00000     0.00000
  external pressure =       -0.00 kB  Pullay stress =        0.00 kB
 VOLUME and BASIS-vectors are now :
 -----------------------------------------------------------------------------
  energy-cutoff  :      600.00
  volume of cell :      931.18
      direct lattice vectors                 reciprocal lattice vectors
    -6.151654913  6.151654913  6.151654913    -0.000000000  0.081278942  0.081278942
     6.151654913 -6.151654913  6.151654913     0.081278942  0.000000000  0.081278942
     6.151654913  6.151654913 -6.151654913     0.081278942  0.081278942  0.000000000
  length of vectors
    10.654978861 10.654978861 10.654978861     0.114945781  0.114945781  0.114945781

VASP's OUTCAR for Mg3As2, relaxed in r2SCAN+rVV10
  FREE ENERGIE OF THE ION-ELECTRON SYSTEM (eV)
  ---------------------------------------------------
  free  energy   TOTEN  =      -356.83134163 eV
  energy  without entropy=     -356.83134163  energy(sigma->0) =     -356.83134163
  in kB       0.18123     0.18123     0.18123     0.00000    -0.00000    -0.00000
  external pressure =        0.18 kB  Pullay stress =        0.00 kB
 VOLUME and BASIS-vectors are now :
 -----------------------------------------------------------------------------
  energy-cutoff  :      600.00
  volume of cell :      933.17
      direct lattice vectors                 reciprocal lattice vectors
    -6.156024381  6.156024381  6.156024381     0.000000000  0.081221251  0.081221251
     6.156024381 -6.156024381  6.156024381     0.081221251  0.000000000  0.081221251
     6.156024381  6.156024381 -6.156024381     0.081221251  0.081221251  0.000000000
  length of vectors
    10.662547001 10.662547001 10.662547001     0.114864194  0.114864194  0.114864194

VASP's OUTCAR for MgBe2As2, relaxed in r2SCAN+D3(BJ)
  FREE ENERGIE OF THE ION-ELECTRON SYSTEM (eV)
  ---------------------------------------------------
  free  energy   TOTEN  =       -45.36914181 eV
  energy  without entropy=      -45.36914181  energy(sigma->0) =      -45.36914181
 Edisp (eV)   -0.85551
  in kB      -2.52476    -2.52476     1.07832     0.00000     0.00000     0.00000
  external pressure =       -1.32 kB  Pullay stress =        0.00 kB
 VOLUME and BASIS-vectors are now :
 -----------------------------------------------------------------------------
  energy-cutoff  :      600.00
  volume of cell :       77.83
      direct lattice vectors                 reciprocal lattice vectors
     3.761115140 -0.000000000  0.000000000     0.265878593  0.153505077 -0.000000000
    -1.880557570  3.257221257  0.000000000     0.000000000  0.307010154 -0.000000000
     0.000000000  0.000000000  6.352857643    -0.000000000 -0.000000000  0.157409477
  length of vectors
     3.761115140  3.761115140  6.352857643     0.307010154  0.307010154  0.157409477

VASP's OUTCAR for MgBe2As2, relaxed in r2SCAN+D4
  FREE ENERGIE OF THE ION-ELECTRON SYSTEM (eV)
  ---------------------------------------------------
  free  energy   TOTEN  =       -45.04244128 eV
  energy  without entropy=      -45.04244128  energy(sigma->0) =      -45.04244128
  Edisp (eV):   -0.52340
  in kB      -1.93163    -1.93163     0.54714    -0.00000    -0.00000     0.00000
  external pressure =       -1.11 kB  Pullay stress =        0.00 kB
 VOLUME and BASIS-vectors are now :
 -----------------------------------------------------------------------------
  energy-cutoff  :      600.00
  volume of cell :       78.54
      direct lattice vectors                 reciprocal lattice vectors
     3.770976996 -0.000000000  0.000000000     0.265183267  0.153103631 -0.000000000
    -1.885488498  3.265761875  0.000000000     0.000000000  0.306207261 -0.000000000
     0.000000000  0.000000000  6.377381769    -0.000000000 -0.000000000  0.156804161
  length of vectors
     3.770976996  3.770976996  6.377381769     0.306207261  0.306207261  0.156804161

VASP's OUTCAR for MgBe2As2, relaxed in r2SCAN+rVV10
  FREE ENERGIE OF THE ION-ELECTRON SYSTEM (eV)
  ---------------------------------------------------
  free  energy   TOTEN  =       -43.55003959 eV
  energy  without entropy=      -43.55003959  energy(sigma->0) =      -43.55003959
  in kB      -0.91747    -0.91747     1.17379    -0.00000     0.00000    -0.00000
  external pressure =       -0.22 kB  Pullay stress =        0.00 kB
 VOLUME and BASIS-vectors are now :
 -----------------------------------------------------------------------------
  energy-cutoff  :      600.00
  volume of cell :       78.82
      direct lattice vectors                 reciprocal lattice vectors
     3.775054911 -0.000000000  0.000000000     0.264896809  0.152938244 -0.000000000
    -1.887527455  3.269293454  0.000000000     0.000000000  0.305876488 -0.000000000
     0.000000000  0.000000000  6.386496827    -0.000000000 -0.000000000  0.156580364
  length of vectors
     3.775054911  3.775054911  6.386496827     0.305876488  0.305876488  0.156580364

VASP's OUTCAR for BaCl2, relaxed in r2SCAN+D3(BJ)
  FREE ENERGIE OF THE ION-ELECTRON SYSTEM (eV)
  ---------------------------------------------------
  free  energy   TOTEN  =      -195.98671222 eV
  energy  without entropy=     -195.98671222  energy(sigma->0) =     -195.98671222
 Edisp (eV)   -1.36056
  in kB      -0.31778    -0.30362    -0.30249     0.00000     0.00000     0.00000
  external pressure =       -0.31 kB  Pullay stress =        0.00 kB
 VOLUME and BASIS-vectors are now :
 -----------------------------------------------------------------------------
  energy-cutoff  :      600.00
  volume of cell :      349.13
      direct lattice vectors                 reciprocal lattice vectors
     0.000000000 -4.717386200  0.000000000    -0.000000000 -0.211981796 -0.000000000
    -7.847608198  0.000000000  0.000000000    -0.127427361 -0.000000000 -0.000000000
     0.000000000  0.000000000 -9.430666698    -0.000000000 -0.000000000 -0.106037042
  length of vectors
     4.717386200  7.847608198  9.430666698     0.211981796  0.127427361  0.106037042

VASP's OUTCAR for BaCl2, relaxed in r2SCAN+D4
  FREE ENERGIE OF THE ION-ELECTRON SYSTEM (eV)
  ---------------------------------------------------
  free  energy   TOTEN  =      -195.52917860 eV
  energy  without entropy=     -195.52917860  energy(sigma->0) =     -195.52917860
  Edisp (eV):   -0.89521
  in kB      -0.32342    -0.29189    -0.29321     0.00000     0.00000     0.00000
  external pressure =       -0.30 kB  Pullay stress =        0.00 kB
 VOLUME and BASIS-vectors are now :
 -----------------------------------------------------------------------------
  energy-cutoff  :      600.00
  volume of cell :      351.56
      direct lattice vectors                 reciprocal lattice vectors
     0.000000000 -4.729997041  0.000000000     0.000000000 -0.211416623  0.000000000
    -7.869582734  0.000000000  0.000000000    -0.127071540  0.000000000  0.000000000
     0.000000000  0.000000000 -9.444629539     0.000000000  0.000000000 -0.105880278
  length of vectors
     4.729997041  7.869582734  9.444629539     0.211416623  0.127071540  0.105880278

VASP's OUTCAR for BaCl2, relaxed in r2SCAN+rVV10
  FREE ENERGIE OF THE ION-ELECTRON SYSTEM (eV)
  ---------------------------------------------------
  free  energy   TOTEN  =      -191.47482648 eV
  energy  without entropy=     -191.47482648  energy(sigma->0) =     -191.47482648
  in kB      -0.38306    -0.36745    -0.34968     0.00000     0.00000     0.00000
  external pressure =       -0.37 kB  Pullay stress =        0.00 kB
 VOLUME and BASIS-vectors are now :
 -----------------------------------------------------------------------------
  energy-cutoff  :      600.00
  volume of cell :      347.14
      direct lattice vectors                 reciprocal lattice vectors
     0.000000000 -4.707271081  0.000000000    -0.000000000 -0.212437309 -0.000000000
    -7.827430582  0.000000000  0.000000000    -0.127755844 -0.000000000 -0.000000000
     0.000000000  0.000000000 -9.421328879    -0.000000000 -0.000000000 -0.106142139
  length of vectors
     4.707271081  7.827430582  9.421328879     0.212437309  0.127755844  0.106142139
